# A search for the whole electrode reaction for S9: RbYbAu3

Its self-consistent runs, the preliminary ones and those for corrections included. Energies and band edges depend on the cutoff and k-points, and different programs and functionals share no zero
| Program | Functional | Cutoff (eV) | Cell | Å³/atom | k-points | Energy (eV) | Pressure (GPa) | Largest force (eV/Å) |
| --- | --- | --- | --- | --- | --- | --- | --- | --- |
| VASP | r2scan+rvv10 (spin) | 500 | Au2Rb2 | 35.969 | 12 | −131.64903 |  | 0.1670 |
| VASP | r2scan+rvv10 | 600 | Au2Rb2 | 34.799 | 12 | −131.68520 | −0.026 | 0.0050 |
| VASP | r2scan+rvv10 | 600 | Au2Rb2 | 34.799 | 45 | −131.68785 | −0.046 | 0.0124 |
| VASP | r2scan+rvv10 | 600 | Au2Rb2 | 34.799 | 37 | −131.68791 | −0.047 | 0.0131 |
| VASP | r2scan+rvv10 (spin) | 500 | Yb1Au2 | 20.716 | 12 | −136.00201 |  | 0.0338 |
| VASP | r2scan+rvv10 (spin) | 600 | Yb1Au2 | 20.397 | 21 | −136.04931 | −0.064 | 0.0077 |
| VASP | r2scan+rvv10 | 500 | Yb1Au2 | 20.397 | 48 | −135.97342 |  | 0.0599 |
| VASP | r2scan+rvv10 (spin) | 500 | Yb1Au2 | 20.397 | 48 | −135.98494 |  | 0.0598 |
| VASP | r2scan+rvv10 (spin) | 500 | Yb2Au4 | 20.397 | 50 | −271.95906 |  | 0.0762 |
| VASP | r2scan+rvv10 (spin) | 500 | Yb1Au2 | 20.397 | 50 | −135.97830 |  | 0.0751 |
| VASP | r2scan+rvv10 (spin) | 500 | Yb2Au4 | 20.397 | 30 | −271.96956 |  | 0.0782 |
| VASP | r2scan+rvv10 (spin) | 500 | Yb1Au2 | 20.397 | 46 | −135.98287 |  | 0.0839 |
| VASP | r2scan+rvv10 (spin) | 600 | Yb1Au2 | 20.397 | 180 | −136.01362 | −0.119 | 0.0552 |
| VASP | r2scan+rvv10 (spin) | 500 | Rb1Au1 | 34.574 | 10 | −65.80249 |  | 0.0000 |
| VASP | r2scan+rvv10 | 600 | Rb1Au1 | 32.938 | 8 | −65.80132 | 0.039 | 0.0000 |
| VASP | r2scan+rvv10 | 600 | Rb1Au1 | 32.938 | 28 | −65.80890 | −0.032 | 0.0000 |
| VASP | r2scan+rvv10 (spin) | 500 | Li3Au1 | 15.498 | 8 | −63.04954 |  | 0.0000 |
| VASP | r2scan+rvv10 | 600 | Li3Au1 | 15.122 | 10 | −63.08870 | 0.014 | 0.0000 |
| VASP | r2scan+rvv10 | 600 | Li3Au1 | 15.122 | 72 | −63.06380 | −0.080 | 0.0000 |
| VASP | r2scan+rvv10 (spin) | 500 | Au4Yb4Li4 | 21.063 | 10 | −360.57690 |  | 0.0466 |
| VASP | r2scan+rvv10 | 600 | Au4Yb4Li4 | 20.904 | 12 | −360.72707 | −0.019 | 0.0078 |
| VASP | r2scan+rvv10 (spin) | 500 | Au4Yb4Li4 | 20.904 | 28 | −360.51094 |  | 0.0313 |
| VASP | r2scan+rvv10 | 500 | Au4Yb4Li4 | 20.904 | 28 | −360.51103 |  | 0.0322 |
| VASP | r2scan+rvv10 | 600 | Au4Yb4Li4 | 20.904 | 45 | −360.66969 | 0.065 | 0.0323 |
| VASP | r2scan+rvv10 (spin) | 500 | Li30Au8 | 16.214 | 3 | −528.86465 |  | 0.0640 |
| VASP | r2scan+rvv10 | 600 | Li30Au8 | 16.251 | 4 | −529.34569 | −0.005 | 0.0126 |
| VASP | r2scan+rvv10 | 600 | Li30Au8 | 16.251 | 10 | −529.28456 | −0.121 | 0.0287 |
| VASP | r2scan+rvv10 (spin) | 500 | Rb1 | 95.681 | 12 | −15.84142 |  | 0.0000 |
| VASP | r2scan+rvv10 | 600 | Rb1 | 92.631 | 27 | −15.85300 | 0.000 | 0.0000 |
| VASP | r2scan+rvv10 | 600 | Rb1 | 92.631 | 126 | −15.86343 | −0.000 | 0.0000 |
| VASP | r2scan+rvv10 (spin) | 500 | Li5Au2 | 15.244 | 18 | −121.87519 |  | 0.0355 |
| VASP | r2scan+rvv10 | 600 | Li5Au2 | 15.053 | 23 | −121.94699 | −0.044 | 0.0092 |
| VASP | r2scan+rvv10 | 600 | Li5Au2 | 15.053 | 134 | −121.90434 | −0.083 | 0.0268 |
| VASP | r2scan+rvv10 (spin) | 500 | Yb4Au4 | 23.650 | 10 | −343.86440 |  | 0.1114 |
| VASP | r2scan+rvv10 (spin) | 600 | Yb4Au4 | 23.417 | 16 | −343.96269 | −0.068 | 0.0016 |
| VASP | r2scan+rvv10 (spin) | 600 | Yb4Au4 | 23.479 | 16 | −343.96198 | 0.581 | 0.0011 |
| VASP | r2scan+rvv10 (spin) | 500 | Yb4Au4 | 23.417 | 30 | −343.83075 |  | 0.0288 |
| VASP | r2scan+rvv10 | 500 | Yb4Au4 | 23.417 | 30 | −343.83082 |  | 0.0346 |
| VASP | r2scan+rvv10 | 600 | Yb4Au4 | 23.417 | 54 | −343.95531 | −0.383 | 0.0258 |
| VASP | r2scan+rvv10 (spin) | 500 | Au4Li8 | 15.184 | 12 | −235.22812 |  | 0.0516 |
| VASP | r2scan+rvv10 | 600 | Au4Li8 | 14.967 | 16 | −235.32771 | 0.003 | 0.0212 |
| VASP | r2scan+rvv10 (spin) | 500 | Au4Li8 | 14.967 | 36 | −235.15783 |  | 0.0260 |
| VASP | r2scan+rvv10 | 500 | Au4Li8 | 14.967 | 36 | −235.15782 |  | 0.0258 |
| VASP | r2scan+rvv10 | 600 | Au4Li8 | 14.967 | 54 | −235.21170 | −0.127 | 0.0268 |
| VASP | r2scan+rvv10 (spin) | 500 | Li8Au3 | 15.236 | 14 | −184.82296 |  | 0.0405 |
| VASP | r2scan+rvv10 | 600 | Li8Au3 | 15.046 | 18 | −184.98821 | 0.012 | 0.0191 |
| VASP | r2scan+rvv10 | 600 | Li8Au3 | 15.046 | 82 | −184.93572 | 0.014 | 0.0488 |
